# A shear to the peak of the stress for F1: MnSnN6O18

Its self-consistent runs, the preliminary ones and those for corrections included. Energies and band edges depend on the cutoff and k-points, and different programs and functionals share no zero. A gap that is reported also takes in k-points off these meshes
| Program | Functional | Cutoff (eV) | Cell | Å³/atom | k-points | Energy (eV) | Band edges on its mesh (eV) | Pressure (GPa) | Largest force (eV/Å) |
| --- | --- | --- | --- | --- | --- | --- | --- | --- | --- |
| Our DFT code | r2scan+rvv10 (spin) | 500 | Mn1Sn1N6O18 | 11.287 | 11 | −22443.29950 | 3.8529 5.7372 | −0.072 | 0.0982 |
| Our DFT code | r2scan+rvv10 (spin) | 500 | Mn1Sn1N6O18 | 11.291 | 11 | −22443.30197 | 3.8548 5.7317 | 0.002 | 0.0029 |
| Our DFT code | r2scan+rvv10 (spin) | 500 | Mn1Sn1N6O18 | 11.291 | 34 | −22443.30202 | 3.8567 5.7317 | 0.002 | 0.0029 |
| Our DFT code | r2scan+rvv10 (spin) | 500 | Mn1Sn1N6O18 | 11.291 | 31 | −22443.30050 | 3.8615 5.7317 | 0.005 | 0.0019 |
| Our DFT code | r2scan+rvv10 (spin) | 500 | Mn1Sn1N6O18 | 11.404 | 31 | −22443.29549 | 3.7182 5.6215 | −0.293 | 0.0014 |
| Our DFT code | r2scan+rvv10 (spin) | 500 | Mn1Sn1N6O18 | 11.404 | 31 | −22443.29436 | 3.7334 5.6213 | −0.287 | 0.0010 |
| Our DFT code | r2scan+rvv10 (spin) | 500 | Mn1Sn1N6O18 | 11.404 | 31 | −22443.29730 | 3.7409 5.6240 | −0.195 | 0.0017 |
| Our DFT code | r2scan+rvv10 (spin) | 500 | Mn1Sn1N6O18 | 11.291 | 31 | −22443.29861 | 3.8634 5.7320 | 0.009 | 0.0021 |
| Our DFT code | r2scan+rvv10 (spin) | 500 | Mn1Sn1N6O18 | 11.291 | 31 | −22443.29953 | 3.8636 5.7318 | 0.008 | 0.0024 |
| Our DFT code | r2scan+rvv10 (spin) | 500 | Mn1Sn1N6O18 | 11.293 | 31 | −22443.30057 | 3.8573 5.7293 | −0.000 | 0.0019 |
| Our DFT code | r2scan+rvv10 (spin) | 500 | Mn1Sn1N6O18 | 11.300 | 31 | −22443.27878 | 3.8703 5.7238 | 0.048 | 0.0018 |
| Our DFT code | r2scan+rvv10 (spin) | 500 | Mn1Sn1N6O18 | 11.329 | 31 | −22443.27917 | 3.8397 5.6960 | −0.003 | 0.0014 |
| Our DFT code | r2scan+rvv10 (spin) | 500 | Mn1Sn1N6O18 | 11.328 | 31 | −22443.27917 | 3.8416 5.6973 | −0.001 | 0.0020 |
| Our DFT code | r2scan+rvv10 (spin) | 500 | Mn1Sn1N6O18 | 11.327 | 31 | −22443.27917 | 3.8422 5.6980 | 0.002 | 0.0007 |
| Our DFT code | r2scan+rvv10 (spin) | 500 | Mn1Sn1N6O18 | 11.328 | 31 | −22443.27917 | 3.8416 5.6975 | −0.000 | 0.0008 |
| Our DFT code | r2scan+rvv10 (spin) | 500 | Mn1Sn1N6O18 | 11.374 | 31 | −22443.21809 | 3.8150 5.6572 | 0.099 | 0.0016 |
| Our DFT code | r2scan+rvv10 (spin) | 500 | Mn1Sn1N6O18 | 11.436 | 31 | −22443.22028 | 3.7482 5.5998 | −0.009 | 0.0012 |
| Our DFT code | r2scan+rvv10 (spin) | 500 | Mn1Sn1N6O18 | 11.433 | 31 | −22443.22034 | 3.7511 5.6030 | −0.003 | 0.0019 |
| Our DFT code | r2scan+rvv10 (spin) | 500 | Mn1Sn1N6O18 | 11.539 | 31 | −22443.15278 | 3.6490 5.5157 | 0.035 | 0.0018 |
| Our DFT code | r2scan+rvv10 (spin) | 500 | Mn1Sn1N6O18 | 11.559 | 31 | −22443.15481 | 3.6267 5.5028 | 0.002 | 0.0017 |
| Our DFT code | r2scan+rvv10 (spin) | 500 | Mn1Sn1N6O18 | 11.561 | 31 | −22443.15481 | 3.6242 5.5020 | −0.001 | 0.0016 |
| Our DFT code | r2scan+rvv10 (spin) | 500 | Mn1Sn1N6O18 | 11.381 | 31 | −22443.25266 | 3.7978 5.6492 | −0.013 | 0.0013 |
| Our DFT code | r2scan+rvv10 (spin) | 500 | Mn1Sn1N6O18 | 11.372 | 31 | −22443.25271 | 3.8063 5.6567 | 0.000 | 0.0021 |
| Our DFT code | r2scan+rvv10 (spin) | 500 | Mn1Sn1N6O18 | 11.497 | 31 | −22443.18631 | 3.6893 5.5508 | −0.001 | 0.0019 |
| Our DFT code | r2scan+rvv10 (spin) | 500 | Mn1Sn1N6O18 | 11.497 | 31 | −22443.18629 | 3.6898 5.5507 | 0.001 | 0.0021 |
| Our DFT code | r2scan+rvv10 (spin) | 500 | Mn1Sn1N6O18 | 11.403 | 31 | −22443.23701 | 3.7791 5.6296 | −0.003 | 0.0018 |
